# Excerpts of the DFT runs: GdHoScSnBr11

Calculated with VASP (r²SCAN+rVV10).

The nominal charges in GdHoScSnBr11 are Gd +3, Ho +3, Sc +3, Sn +2 and Br -1.

VASP, the last line of OSZICAR for every state that had DFT:
polymorph F1, state F1-1, 60 atoms: 1 F= -.11259911E+04 E0= -.11259911E+04  d E =-.249684E-18  mag=    28.0000
    E0 / atoms = -1125.99110 / 60 = -18.76652 eV
polymorph F1, state F1-156, 60 atoms: 1 F= -.11258376E+04 E0= -.11258376E+04  d E =-.536959E-12  mag=    28.0000
    E0 / atoms = -1125.83760 / 60 = -18.76396 eV
polymorph F1, state F1-927, 60 atoms: 1 F= -.11256811E+04 E0= -.11256811E+04  d E =-.914042E-19  mag=    28.0000
    E0 / atoms = -1125.68110 / 60 = -18.76135 eV
polymorph F1, state F1-1378, 60 atoms: 1 F= -.11255222E+04 E0= -.11255222E+04  d E =-.669984E-13  mag=    28.0000
    E0 / atoms = -1125.52220 / 60 = -18.75870 eV
polymorph S354, state S354, 30 atoms: 1 F= -.56273943E+03 E0= -.56273943E+03  d E =-.380212E-17  mag=    14.0000
    E0 / atoms = -562.73943 / 30 = -18.75798 eV
polymorph S347, state S347, 60 atoms: 1 F= -.11254435E+04 E0= -.11254435E+04  d E =-.291159E-16  mag=    28.0000
    E0 / atoms = -1125.44350 / 60 = -18.75739 eV
polymorph S400, state S417, 60 atoms: 1 F= -.11252772E+04 E0= -.11252772E+04  d E =-.107670E-10  mag=    28.0000
    E0 / atoms = -1125.27720 / 60 = -18.75462 eV
polymorph S400, state S400, 60 atoms: 1 F= -.11252664E+04 E0= -.11252664E+04  d E =-.780884E-19  mag=    28.0000
    E0 / atoms = -1125.26640 / 60 = -18.75444 eV
polymorph S474, state S457, 30 atoms: 1 F= -.56263127E+03 E0= -.56263127E+03  d E =-.641688E-11  mag=    14.0000
    E0 / atoms = -562.63127 / 30 = -18.75438 eV
polymorph S474, state S474, 45 atoms: 1 F= -.84392258E+03 E0= -.84392258E+03  d E =-.666195E-13  mag=    21.0000
    E0 / atoms = -843.92258 / 45 = -18.75384 eV
polymorph S374, state S374, 30 atoms: 1 F= -.56261292E+03 E0= -.56261292E+03  d E =-.136703E-17  mag=    14.0000
    E0 / atoms = -562.61292 / 30 = -18.75376 eV
polymorph S382, state S382, 15 atoms: 1 F= -.28130617E+03 E0= -.28130617E+03  d E =-.114597E-17  mag=     7.0000
    E0 / atoms = -281.30617 / 15 = -18.75374 eV
polymorph S373, state S373, 30 atoms: 1 F= -.56260738E+03 E0= -.56260738E+03  d E =-.164935E-16  mag=    14.0000
    E0 / atoms = -562.60738 / 30 = -18.75358 eV
polymorph S474, state S465, 60 atoms: 1 F= -.11251880E+04 E0= -.11251880E+04  d E =-.200225E-18  mag=    28.0000
    E0 / atoms = -1125.18800 / 60 = -18.75313 eV
polymorph S354, state S880, 30 atoms: 1 F= -.56249979E+03 E0= -.56249979E+03  d E =-.857916E-12  mag=    14.0000
    E0 / atoms = -562.49979 / 30 = -18.74999 eV
polymorph S789, state S789, 30 atoms: 1 F= -.56246128E+03 E0= -.56246128E+03  d E =-.187631E-16  mag=    14.0000
    E0 / atoms = -562.46128 / 30 = -18.74871 eV
polymorph S978, state S978, 30 atoms: 1 F= -.56242263E+03 E0= -.56242263E+03  d E =-.188501E-19  mag=    14.0000
    E0 / atoms = -562.42263 / 30 = -18.74742 eV
polymorph S474, state S1070, 60 atoms: 1 F= -.11247503E+04 E0= -.11247503E+04  d E =-.242258E-18  mag=    28.0000
    E0 / atoms = -1124.75030 / 60 = -18.74584 eV
polymorph F1, state F1-SQS, 60 atoms: 1 F= -.11242084E+04 E0= -.11242084E+04  d E =-.482600E-12  mag=    28.0000
    E0 / atoms = -1124.20840 / 60 = -18.73681 eV
The same for the competing phases that are in no reaction up to 1200 K:
HoBr3 (a lone molecule), 4 atoms: 1 F= -.77364956E+02 E0= -.77364956E+02  d E =-.199800E-17
    E0 / atoms = -77.36496 / 4 = -19.34124 eV
ScBr3 (a lone molecule), 4 atoms: 1 F= -.58074127E+02 E0= -.58074127E+02  d E =-.232130E-44
    E0 / atoms = -58.07413 / 4 = -14.51853 eV
    E0 / atoms = -84.93201 / 4 = -21.23300 eV

VASP's OSZICAR for state F1-156:
       N       E                     dE             d eps       ncg     rms           ort
SDA:   1    -0.112395489983E+04   -0.11240E+04    0.00000E+00   690   0.519E+01   0.000E+00
CGA:   2    -0.112443038676E+04   -0.47549E+00   -0.47662E+00   690   0.231E+02  -0.159E-01
CGA:   3    -0.112510255921E+04   -0.67217E+00   -0.67373E+00   690   0.436E+01   0.660E-01
CGA:   4    -0.112536690265E+04   -0.26434E+00   -0.26650E+00   690   0.349E+01   0.324E-02
CGA:   5    -0.112556416316E+04   -0.19726E+00   -0.19945E+00   690   0.118E+01   0.687E-02
CGA:   6    -0.112561013747E+04   -0.45974E-01   -0.46087E-01   690   0.113E+01   0.232E-01
CGA:   7    -0.112568934246E+04   -0.79205E-01   -0.79360E-01   690   0.901E+00   0.399E-02
CGA:   8    -0.112573076037E+04   -0.41418E-01   -0.41819E-01   690   0.281E+00   0.423E-02
CGA:   9    -0.112575564564E+04   -0.24885E-01   -0.24959E-01   690   0.270E+00   0.266E-02
CGA:  10    -0.112577247406E+04   -0.16828E-01   -0.16862E-01   690   0.108E+00   0.178E-02
CGA:  11    -0.112577997189E+04   -0.74978E-02   -0.76399E-02   690   0.999E-01   0.320E-02
CGA:  12    -0.112578986395E+04   -0.98921E-02   -0.99224E-02   690   0.644E-01   0.219E-02
CGA:  13    -0.112579506748E+04   -0.52035E-02   -0.52603E-02   690   0.366E-01   0.193E-02
CGA:  14    -0.112579981468E+04   -0.47472E-02   -0.47198E-02   690   0.296E-01   0.142E-02
CGA:  15    -0.112580262674E+04   -0.28121E-02   -0.28113E-02   690   0.183E-01  -0.416E-04
CGA:  16    -0.112580477413E+04   -0.21474E-02   -0.21378E-02   690   0.178E-01   0.912E-03
CGA:  17    -0.112580772569E+04   -0.29516E-02   -0.29201E-02   690   0.237E-01   0.646E-03
CGA:  18    -0.112581002792E+04   -0.23022E-02   -0.23091E-02   690   0.171E-01   0.374E-03
CGA:  19    -0.112581227613E+04   -0.22482E-02   -0.22321E-02   690   0.149E-01   0.889E-03
CGA:  20    -0.112581493346E+04   -0.26573E-02   -0.26073E-02   690   0.135E-01   0.920E-03
CGA:  21    -0.112581731435E+04   -0.23809E-02   -0.23755E-02   690   0.141E-01   0.107E-03
CGA:  22    -0.112581966704E+04   -0.23527E-02   -0.23389E-02   690   0.135E-01   0.324E-03
CGA:  23    -0.112582212404E+04   -0.24570E-02   -0.24392E-02   690   0.118E-01   0.357E-03
CGA:  24    -0.112582454476E+04   -0.24207E-02   -0.24330E-02   690   0.112E-01  -0.174E-03
CGA:  25    -0.112582670163E+04   -0.21569E-02   -0.21520E-02   690   0.106E-01   0.855E-04
CGA:  26    -0.112582874053E+04   -0.20389E-02   -0.20252E-02   690   0.893E-02   0.298E-03
CGA:  27    -0.112583063460E+04   -0.18941E-02   -0.18983E-02   690   0.838E-02  -0.745E-04
CGA:  28    -0.112583216447E+04   -0.15299E-02   -0.15388E-02   690   0.630E-02  -0.296E-03
CGA:  29    -0.112583360987E+04   -0.14454E-02   -0.14632E-02   690   0.485E-02  -0.215E-03
CGA:  30    -0.112583457454E+04   -0.96467E-03   -0.96903E-03   690   0.376E-02  -0.107E-03
CGA:  31    -0.112583533260E+04   -0.75806E-03   -0.76479E-03   690   0.277E-02  -0.180E-03
CGA:  32    -0.112583590918E+04   -0.57658E-03   -0.58641E-03   690   0.205E-02  -0.204E-03
CGA:  33    -0.112583642346E+04   -0.51429E-03   -0.52973E-03   690   0.167E-02  -0.154E-03
CGA:  34    -0.112583676209E+04   -0.33863E-03   -0.34173E-03   690   0.112E-02  -0.968E-04
CGA:  35    -0.112583706528E+04   -0.30318E-03   -0.31962E-03   690   0.839E-03  -0.148E-03
CGA:  36    -0.112583726143E+04   -0.19615E-03   -0.20600E-03   690   0.615E-03  -0.124E-03
CGA:  37    -0.112583741493E+04   -0.15351E-03   -0.15974E-03   690   0.498E-03  -0.669E-04
CGA:  38    -0.112583754169E+04   -0.12676E-03   -0.12936E-03   690   0.319E-03  -0.369E-04
CGA:  39    -0.112583764236E+04   -0.10068E-03   -0.10773E-03   690   0.284E-03  -0.517E-04
   1 F= -.11258376E+04 E0= -.11258376E+04  d E =-.536959E-12  mag=    28.0000

VASP's OUTCAR for state F1-156, positions and forces, with the atoms in the order Sc Sc Sc Sc Br Br Br Br Br Br Br Br Br Br Br Br Br Br Br Br Br Br Br Br Br Br Br Br Br Br Br Br Br Br Br Br Br Br Br Br Br Br Br Br Br Br Br Br Sn Sn Sn Sn Gd Gd Gd Gd Ho Ho Ho Ho:
 POSITION                                       TOTAL-FORCE (eV/Angst)
 -----------------------------------------------------------------------------------
     -1.81841      7.86037     15.41717         0.015249     -0.002721      0.020867
      3.72625      4.10572     15.41778         0.040681     -0.017525      0.032725
     -0.26462     13.76089      2.48812        -0.024992      0.004128     -0.016924
      2.54452      0.31233     15.41383        -0.000660      0.002370      0.041349
     -1.86831      3.89737     13.05526         0.006009     -0.003537     -0.005040
      0.38226      9.18310     16.14370        -0.001178     -0.001759     -0.002361
      2.90054      6.28008      4.90698         0.001643     -0.006539     -0.005180
      1.82885      4.66088      1.56795         0.002248     -0.003133     -0.003384
      1.56159      4.87337     11.47927         0.004480     -0.000502      0.002181
      2.82219      6.38529      8.41393         0.000698     -0.000521     -0.002051
      1.59824      2.69256     14.61641        -0.017587     -0.009382     -0.010040
      0.80284     11.42749      3.22727        -0.004533      0.000205     -0.001771
      2.61887      4.45951     17.79859        -0.002828     -0.010555      0.007000
     -1.77178      3.82565      9.54779        -0.010603     -0.006645      0.006293
     -0.53319      5.32965      6.45291        -0.005081     -0.005856     -0.001383
     -0.77083      7.43158     13.05297         0.005777     -0.000960     -0.017965
     -0.88322      5.50499     16.24533         0.001383      0.001038      0.002290
      4.22596     10.44348      4.91153        -0.003170     -0.000459     -0.004277
      3.01619      8.55086      1.70142        -0.002429      0.002627     -0.001075
      2.72136      8.53141     11.37254        -0.002155     -0.001606     -0.001229
      4.07146     10.42830      8.40612         0.003225      0.002205     -0.006566
      2.74613      6.48045     14.65247        -0.015140      0.022616     -0.012436
     -0.44093      7.52716      3.27508        -0.004787      0.003440     -0.010680
     -2.88503      8.28062     17.80797        -0.006115     -0.002418      0.004017
     -0.60558      7.45245      9.55443        -0.004901      0.002531      0.008785
      0.74740      9.35503      6.54805        -0.000811      0.007687     -0.000172
      0.62606     11.66428     12.94554         0.003477     -0.006749      0.000882
     -2.03099      1.73566     16.11603         0.000044      0.001423     -0.000494
     -1.39912     13.96596      4.84452         0.000794      0.006684      0.013218
      4.33217     12.44586      1.58873         0.003087     -0.004422     -0.001356
     -2.68684     12.58609     11.49029         0.005694      0.006874      0.013131
     -1.50509     14.06774      8.37612         0.001345     -0.000428     -0.001284
     -2.79217     10.22338     14.60397        -0.000287     -0.006099     -0.000282
      5.13643      3.62380      3.21959        -0.003750      0.005835     -0.009449
      0.84765     13.45260      0.09569         0.005990     -0.003348     -0.008059
      0.63394     11.51920      9.51284        -0.004222      0.002159      0.005051
      1.89608     12.99871      6.45594        -0.005984      0.000316     -0.002909
      3.51983     -0.19500     13.03502         0.019205     -0.010039     -0.031976
      1.67008     13.36472     16.25740         0.000732      0.007309     -0.002552
      1.82426      2.75471      4.91331         0.001479     -0.000595      0.003220
      0.60598      0.73597      1.75299         0.003908      0.000999     -0.001568
      0.31832      0.81217     11.36125         0.000309     -0.003166     -0.001962
      1.65235      2.74032      8.39911         0.005567     -0.003271      0.002102
      0.33771     -1.01303     14.72555         0.001946      0.012901     -0.005093
      1.88861     15.10278      3.29358         0.004910      0.006919      0.000521
      1.47261      0.64294     17.82818        -0.004894      0.001854      0.008809
      3.71692     -0.23863      9.55998         0.000231      0.003046      0.033286
      5.07840      1.67354      6.57299        -0.004975      0.007162     -0.003271
     -1.57660     10.00952     10.99167        -0.016830      0.014993     -0.005422
     -1.68271      7.87879      6.94595         0.013680     -0.007515      0.001911
      2.72459      2.31738     11.01506        -0.020285      0.005507     -0.005115
      2.66032      0.20484      6.93794         0.006520     -0.012947     -0.002524
      4.09277      6.07497     11.14680        -0.031203      0.005242     -0.017016
      3.67191      4.11887      6.83490         0.031480     -0.004880      0.003325
     -0.63857     11.80179      6.79817         0.027274     -0.005144      0.015982
     -0.56047     11.78707     15.47542        -0.022151      0.000424      0.007955
      4.06994      6.07357      2.41549        -0.000380      0.000608     -0.007543
     -1.43942      9.98272      2.40467         0.006666     -0.002329     -0.008586
     -0.21887     13.76752     11.05196        -0.003972      0.005607     -0.015341
      2.86138      2.21890      2.40944         0.000174      0.000347     -0.000565
 -----------------------------------------------------------------------------------
    total drift:                               -0.002080      0.003663      0.017166
